# Tests for magnetic moments: In2Ni3Si3

The nominal charges in In2Ni3Si3 are In +3, Ni +2 and Si -4.

Our DFT code, spin-polarised r²SCAN+U with U in eV of Ni 10.31, polymorph S10, seeded moments: free atoms (some lines and columns)
Crystal: 64 atoms, lattice volume = 966.352 Å³
Starting moments: Σ|m| = 48 μB on 24 of 64 sites
SCF iter   1: F=-244616.785660 eV  dr2=8.25e2  M=6.478 μB ∫|m|=14.101 μB
SCF iter   2: F=-241175.715305 eV  dr2=4.20e3  M=21.789 μB ∫|m|=31.894 μB
SCF iter  13: F=-245326.505967 eV  dr2=1.03e-2  M=0.587 μB ∫|m|=0.752 μB
SCF iter  24: F=-245326.516162 eV  dr2=1.14e-6  M=0.659 μB ∫|m|=0.804 μB
SCF converged after 24 iterations
Magnetization: 0.6589 μB (368.3295 up, 367.6705 down)
Absolute magnetization: 0.8167 μB (∫|ρ↑−ρ↓|, with the PAW one-centre terms)
E sigma→0 (E₀):  -245326.507071 eV

Our DFT code, spin-polarised r²SCAN+U with U in eV of Ni 10.31, polymorph S10, seeded moments: last state (some lines and columns)
Crystal: 64 atoms, lattice volume = 966.352 Å³
Starting moments: Σ|m| = 0.14 μB on 1 of 64 sites
SCF iter   1: dr2=1.01e3  M=0.028 μB ∫|m|=0.081 μB
SCF iter   2: dr2=2.72e2  M=0.018 μB ∫|m|=0.157 μB
SCF iter  11: F=-245326.471402 eV  dr2=8.27e-2  M=0.742 μB ∫|m|=0.917 μB
SCF iter  21: F=-245326.516163 eV  dr2=1.26e-6  M=0.655 μB ∫|m|=0.810 μB
SCF converged after 21 iterations
Magnetization: 0.6555 μB (368.3277 up, 367.6723 down)
Absolute magnetization: 0.8231 μB (∫|ρ↑−ρ↓|, with the PAW one-centre terms)
E sigma→0 (E₀):  -245326.507115 eV

Our DFT code, spin-polarised r²SCAN+U with U in eV of Ni 10.53, polymorph S21, seeded moments: free atoms (some lines and columns)
Crystal: 64 atoms, lattice volume = 966.076 Å³
Starting moments: Σ|m| = 48 μB on 24 of 64 sites
SCF iter   1: F=-244658.693838 eV  dr2=7.80e2  M=6.927 μB ∫|m|=14.098 μB
SCF iter   2: F=-245163.127915 eV  dr2=1.84e2  M=8.099 μB ∫|m|=19.801 μB
SCF iter  14: F=-245325.715723 eV  dr2=1.33e-4  M=0.022 μB ∫|m|=0.073 μB
SCF iter  26: F=-245325.715918 eV  dr2=8.65e-10  M=-0.000 μB ∫|m|=0.000 μB
SCF converged after 26 iterations
Magnetization: -0.0001 μB (368.0000 up, 368.0000 down)
Absolute magnetization: 0.0003 μB (∫|ρ↑−ρ↓|, with the PAW one-centre terms)
E sigma→0 (E₀):  -245325.708530 eV

Our DFT code, spin-polarised r²SCAN+U with U in eV of Ni 10.53, polymorph S21, a start without moments: last state (some lines and columns)
Crystal: 64 atoms, lattice volume = 966.076 Å³
SCF iter   1: dr2=4.74e3  M=0.000 μB ∫|m|=0.000 μB
SCF iter   2: dr2=2.36e3  M=0.000 μB ∫|m|=0.000 μB
SCF iter  14: F=-245322.753358 eV  dr2=3.02e0  M=0.000 μB ∫|m|=0.000 μB
SCF iter  26: F=-245325.715909 eV  dr2=1.02e-5  M=0.000 μB ∫|m|=0.000 μB
SCF converged after 26 iterations
Magnetization: 0.0000 μB (368.0000 up, 368.0000 down)
Absolute magnetization: 0.0001 μB (∫|ρ↑−ρ↓|, with the PAW one-centre terms)
E sigma→0 (E₀):  -245325.708518 eV

Our DFT code, spin-polarised r²SCAN+U with U in eV of Ni 10.56, polymorph S26, seeded moments: free atoms (some lines and columns)
Crystal: 64 atoms, lattice volume = 978.597 Å³
Starting moments: Σ|m| = 48 μB on 24 of 64 sites
SCF iter   1: F=-244608.352352 eV  dr2=8.31e2  M=6.963 μB ∫|m|=14.058 μB
SCF iter   2: F=-245127.710736 eV  dr2=2.22e2  M=7.663 μB ∫|m|=19.697 μB
SCF iter  15: F=-245325.286855 eV  dr2=7.37e-5  M=0.064 μB ∫|m|=0.106 μB
SCF iter  28: F=-245325.287024 eV  dr2=2.69e-9  M=0.000 μB ∫|m|=0.001 μB
SCF converged after 28 iterations
Magnetization: 0.0004 μB (368.0002 up, 367.9998 down)
Absolute magnetization: 0.0011 μB (∫|ρ↑−ρ↓|, with the PAW one-centre terms)
E sigma→0 (E₀):  -245325.277094 eV

Our DFT code, spin-polarised r²SCAN+U with U in eV of Ni 10.56, polymorph S26, a start without moments: last state (some lines and columns)
Crystal: 64 atoms, lattice volume = 978.597 Å³
SCF iter   1: dr2=2.29e4  M=0.011 μB ∫|m|=0.021 μB
SCF iter   2: dr2=1.14e4  M=0.027 μB ∫|m|=0.048 μB
SCF iter  14: F=-245325.276427 eV  dr2=1.22e-2  M=0.008 μB ∫|m|=0.024 μB
SCF iter  26: F=-245325.287024 eV  dr2=7.93e-9  M=0.000 μB ∫|m|=0.000 μB
SCF converged after 26 iterations
Magnetization: 0.0002 μB (368.0001 up, 367.9999 down)
Absolute magnetization: 0.0004 μB (∫|ρ↑−ρ↓|, with the PAW one-centre terms)
E sigma→0 (E₀):  -245325.277094 eV

Our DFT code, spin-polarised r²SCAN+U with U in eV of Ni 10.61, polymorph S3, seeded moments: free atoms (some lines and columns)
Crystal: 64 atoms, lattice volume = 973.030 Å³
Starting moments: Σ|m| = 48 μB on 24 of 64 sites
SCF iter   1: F=-244646.250544 eV  dr2=7.93e2  M=7.280 μB ∫|m|=14.062 μB
SCF iter   2: F=-245155.444873 eV  dr2=1.93e2  M=7.465 μB ∫|m|=19.774 μB
SCF iter  17: F=-245325.636140 eV  dr2=1.19e-5  M=0.126 μB ∫|m|=0.166 μB
SCF iter  33: F=-245325.636272 eV  dr2=2.78e-9  M=0.000 μB ∫|m|=0.002 μB
SCF converged after 33 iterations
Magnetization: 0.0003 μB (368.0002 up, 367.9998 down)
Absolute magnetization: 0.0023 μB (∫|ρ↑−ρ↓|, with the PAW one-centre terms)
E sigma→0 (E₀):  -245325.624694 eV

Our DFT code, spin-polarised r²SCAN+U with U in eV of Ni 10.61, polymorph S3, a start without moments: last state (some lines and columns)
Crystal: 64 atoms, lattice volume = 973.030 Å³
SCF iter   1: dr2=1.97e4  M=0.000 μB ∫|m|=0.000 μB
SCF iter   2: dr2=8.76e3  M=0.000 μB ∫|m|=0.000 μB
SCF iter  14: F=-245325.629900 eV  dr2=7.41e-3  M=0.000 μB ∫|m|=0.000 μB
SCF iter  27: F=-245325.636261 eV  dr2=1.20e-5  M=0.000 μB ∫|m|=0.000 μB
SCF converged after 27 iterations
Magnetization: 0.0002 μB (368.0001 up, 367.9999 down)
Absolute magnetization: 0.0003 μB (∫|ρ↑−ρ↓|, with the PAW one-centre terms)
E sigma→0 (E₀):  -245325.624670 eV

Our DFT code, spin-polarised r²SCAN+U with U in eV of Ni 10.35, polymorph S33, seeded moments: free atoms (some lines and columns)
Crystal: 16 atoms, lattice volume = 244.251 Å³
Starting moments: Σ|m| = 12 μB on 6 of 16 sites
SCF iter   1: F=-61204.719237 eV  dr2=1.56e2  M=2.052 μB ∫|m|=3.594 μB
SCF iter   2: F=-61284.782105 eV  dr2=5.63e1  M=1.837 μB ∫|m|=4.590 μB
SCF iter  11: F=-61332.183111 eV  dr2=1.80e-3  M=-0.191 μB ∫|m|=0.232 μB
SCF iter  21: F=-61332.183816 eV  dr2=1.53e-9  M=-0.187 μB ∫|m|=0.226 μB
SCF converged after 21 iterations
Magnetization: -0.1866 μB (91.9067 up, 92.0933 down)
Absolute magnetization: 0.2296 μB (∫|ρ↑−ρ↓|, with the PAW one-centre terms)
E sigma→0 (E₀):  -61332.181833 eV

Our DFT code, spin-polarised r²SCAN+U with U in eV of Ni 10.35, polymorph S33, seeded moments: nominal charges (some lines and columns)
Crystal: 16 atoms, lattice volume = 244.251 Å³
Starting moments: Σ|m| = 11.4 μB on 6 of 16 sites
SCF iter   1: dr2=3.79e1  M=7.316 μB ∫|m|=9.077 μB
SCF iter   2: dr2=1.77e1  M=8.994 μB ∫|m|=10.819 μB
SCF iter  10: F=-61319.394130 eV  dr2=1.32e0  M=7.861 μB ∫|m|=10.550 μB
SCF iter  19: F=-61331.904380 eV  dr2=4.02e-7  M=3.998 μB ∫|m|=6.852 μB
SCF converged after 19 iterations
Magnetization: 3.9976 μB (93.9988 up, 90.0012 down)
Absolute magnetization: 6.8413 μB (∫|ρ↑−ρ↓|, with the PAW one-centre terms)
E sigma→0 (E₀):  -61331.900041 eV

Our DFT code, spin-polarised r²SCAN+U with U in eV of Ni 10.35, polymorph S33, a start without moments: last state (some lines and columns)
Crystal: 16 atoms, lattice volume = 244.251 Å³
SCF iter   1: dr2=8.08e1  M=0.000 μB ∫|m|=0.010 μB
SCF iter   2: dr2=1.08e1  M=0.035 μB ∫|m|=0.039 μB
SCF iter  13: F=-61332.182194 eV  dr2=1.62e-3  M=0.144 μB ∫|m|=0.169 μB
SCF iter  25: F=-61332.183816 eV  dr2=1.51e-9  M=0.187 μB ∫|m|=0.226 μB
SCF converged after 25 iterations
Magnetization: 0.1867 μB (92.0933 up, 91.9067 down)
Absolute magnetization: 0.2298 μB (∫|ρ↑−ρ↓|, with the PAW one-centre terms)
E sigma→0 (E₀):  -61332.181837 eV

Our DFT code, spin-polarised r²SCAN+U with U in eV of Ni 10.48, polymorph S4, seeded moments: free atoms (some lines and columns)
Crystal: 64 atoms, lattice volume = 975.511 Å³
Starting moments: Σ|m| = 48 μB on 24 of 64 sites
SCF iter   1: F=-244441.732165 eV  dr2=9.97e2  M=6.790 μB ∫|m|=13.792 μB
SCF iter   2: F=-245097.749478 eV  dr2=2.52e2  M=7.934 μB ∫|m|=19.214 μB
SCF iter  15: F=-245325.898814 eV  dr2=1.34e-4  M=0.055 μB ∫|m|=0.093 μB
SCF iter  28: F=-245325.898995 eV  dr2=7.22e-10  M=0.000 μB ∫|m|=0.001 μB
SCF converged after 28 iterations
Magnetization: 0.0000 μB (368.0000 up, 368.0000 down)
Absolute magnetization: 0.0006 μB (∫|ρ↑−ρ↓|, with the PAW one-centre terms)
E sigma→0 (E₀):  -245325.888858 eV

Our DFT code, spin-polarised r²SCAN+U with U in eV of Ni 10.48, polymorph S4, a start without moments: last state (some lines and columns)
Crystal: 64 atoms, lattice volume = 975.511 Å³
SCF iter   1: dr2=6.03e3  M=0.000 μB ∫|m|=0.000 μB
SCF iter   2: dr2=3.75e3  M=0.000 μB ∫|m|=0.001 μB
SCF iter  10: F=-245325.821123 eV  dr2=1.17e-1  M=0.000 μB ∫|m|=0.001 μB
SCF iter  18: F=-245325.898966 eV  dr2=3.39e-5  M=-0.000 μB ∫|m|=0.000 μB
SCF converged after 18 iterations
Magnetization: -0.0001 μB (368.0000 up, 368.0000 down)
Absolute magnetization: 0.0002 μB (∫|ρ↑−ρ↓|, with the PAW one-centre terms)
E sigma→0 (E₀):  -245325.888839 eV

Our DFT code, spin-polarised r²SCAN+U with U in eV of Ni 10.39, polymorph S5, seeded moments: free atoms (some lines and columns)
Crystal: 16 atoms, lattice volume = 240.745 Å³
Starting moments: Σ|m| = 12 μB on 6 of 16 sites
SCF iter   1: F=-61213.762710 eV  dr2=1.47e2  M=1.777 μB ∫|m|=3.528 μB
SCF iter   2: F=-61318.232445 eV  dr2=1.32e1  M=2.789 μB ∫|m|=6.028 μB
SCF iter  15: F=-61331.926261 eV  dr2=1.90e-5  M=0.107 μB ∫|m|=0.122 μB
SCF iter  28: F=-61331.926279 eV  dr2=6.03e-10  M=0.100 μB ∫|m|=0.112 μB
SCF converged after 28 iterations
Magnetization: 0.1003 μB (92.0502 up, 91.9498 down)
Absolute magnetization: 0.1135 μB (∫|ρ↑−ρ↓|, with the PAW one-centre terms)
E sigma→0 (E₀):  -61331.921298 eV

Our DFT code, spin-polarised r²SCAN+U with U in eV of Ni 10.39, polymorph S5, a start without moments: last state (some lines and columns)
Crystal: 16 atoms, lattice volume = 240.745 Å³
SCF iter   1: dr2=7.93e1  M=0.003 μB ∫|m|=0.006 μB
SCF iter   2: dr2=8.29e0  M=0.017 μB ∫|m|=0.022 μB
SCF iter  17: F=-61331.926194 eV  dr2=9.10e-5  M=0.082 μB ∫|m|=0.091 μB
SCF iter  32: F=-61331.926279 eV  dr2=5.52e-10  M=0.100 μB ∫|m|=0.111 μB
SCF converged after 32 iterations
Magnetization: 0.0996 μB (92.0498 up, 91.9502 down)
Absolute magnetization: 0.1126 μB (∫|ρ↑−ρ↓|, with the PAW one-centre terms)
E sigma→0 (E₀):  -61331.921291 eV

Our DFT code, spin-polarised r²SCAN+U with U in eV of Ni 9.66, polymorph S7, seeded moments: free atoms (some lines and columns)
Crystal: 32 atoms, lattice volume = 489.985 Å³
Starting moments: Σ|m| = 24 μB on 12 of 32 sites
SCF iter   1: F=-122423.111197 eV  dr2=2.99e2  M=3.600 μB ∫|m|=7.000 μB
SCF iter   2: F=-122629.065984 eV  dr2=3.66e1  M=5.491 μB ∫|m|=12.398 μB
SCF iter  14: F=-122667.197097 eV  dr2=2.93e-3  M=0.107 μB ∫|m|=0.132 μB
SCF iter  27: F=-122667.198320 eV  dr2=4.06e-8  M=0.182 μB ∫|m|=0.228 μB
SCF converged after 27 iterations
Magnetization: 0.1824 μB (184.0912 up, 183.9088 down)
Absolute magnetization: 0.2295 μB (∫|ρ↑−ρ↓|, with the PAW one-centre terms)
E sigma→0 (E₀):  -122667.192696 eV

Our DFT code, spin-polarised r²SCAN+U with U in eV of Ni 9.66, polymorph S7, seeded moments: last state (some lines and columns)
Crystal: 32 atoms, lattice volume = 489.985 Å³
Starting moments: Σ|m| = 10.9 μB on 16 of 32 sites
SCF iter   1: dr2=2.57e2  M=4.875 μB ∫|m|=6.856 μB
SCF iter   2: dr2=4.86e1  M=8.164 μB ∫|m|=10.474 μB
SCF iter  11: F=-122559.037373 eV  dr2=1.11e2  M=7.858 μB ∫|m|=10.475 μB
SCF iter  21: F=-122667.039782 eV  dr2=3.36e-6  M=6.643 μB ∫|m|=8.845 μB
SCF converged after 21 iterations
Magnetization: 6.6431 μB (187.3216 up, 180.6784 down)
Absolute magnetization: 8.8403 μB (∫|ρ↑−ρ↓|, with the PAW one-centre terms)
E sigma→0 (E₀):  -122667.032408 eV

Our DFT code, spin-polarised r²SCAN+U with U in eV of Ni 10.49, polymorph S8, seeded moments: free atoms (some lines and columns)
Crystal: 32 atoms, lattice volume = 484.816 Å³
Starting moments: Σ|m| = 24 μB on 12 of 32 sites
SCF iter   1: F=-122347.930494 eV  dr2=3.72e2  M=3.365 μB ∫|m|=7.100 μB
SCF iter   2: F=-121339.995877 eV  dr2=1.34e3  M=9.323 μB ∫|m|=14.633 μB
SCF iter  14: F=-122663.080264 eV  dr2=2.02e-3  M=0.096 μB ∫|m|=0.132 μB
SCF iter  27: F=-122663.081595 eV  dr2=1.07e-9  M=0.001 μB ∫|m|=0.001 μB
SCF converged after 27 iterations
Magnetization: 0.0009 μB (184.0005 up, 183.9995 down)
Absolute magnetization: 0.0011 μB (∫|ρ↑−ρ↓|, with the PAW one-centre terms)
E sigma→0 (E₀):  -122663.075082 eV

Our DFT code, spin-polarised r²SCAN+U with U in eV of Ni 10.49, polymorph S8, a start without moments: last state (some lines and columns)
Crystal: 32 atoms, lattice volume = 484.816 Å³
SCF iter   1: dr2=1.30e3  M=-0.000 μB ∫|m|=0.000 μB
SCF iter   2: dr2=5.63e3  M=-0.000 μB ∫|m|=0.000 μB
SCF iter  11: F=-122603.062743 eV  dr2=6.15e1  M=-0.000 μB ∫|m|=0.000 μB
SCF iter  21: F=-122663.081588 eV  dr2=8.87e-6  M=0.000 μB ∫|m|=0.000 μB
SCF converged after 21 iterations
Magnetization: 0.0000 μB (184.0000 up, 184.0000 down)
Absolute magnetization: 0.0000 μB (∫|ρ↑−ρ↓|, with the PAW one-centre terms)
E sigma→0 (E₀):  -122663.075073 eV

Our DFT code, spin-polarised r²SCAN+U with U in eV of Ni 10.38, polymorph S9, seeded moments: free atoms (some lines and columns)
Crystal: 16 atoms, lattice volume = 240.793 Å³
Starting moments: Σ|m| = 12 μB on 6 of 16 sites
SCF iter   1: F=-61219.737711 eV  dr2=1.41e2  M=1.333 μB ∫|m|=3.714 μB
SCF iter   2: F=-61319.970819 eV  dr2=1.16e1  M=2.553 μB ∫|m|=6.091 μB
SCF iter  14: F=-61332.076193 eV  dr2=1.64e-5  M=0.000 μB ∫|m|=0.035 μB
SCF iter  27: F=-61332.076290 eV  dr2=2.66e-11  M=-0.000 μB ∫|m|=0.000 μB
SCF converged after 27 iterations
Magnetization: -0.0000 μB (92.0000 up, 92.0000 down)
Absolute magnetization: 0.0000 μB (∫|ρ↑−ρ↓|, with the PAW one-centre terms)
E sigma→0 (E₀):  -61332.076172 eV

Our DFT code, spin-polarised r²SCAN+U with U in eV of Ni 10.38, polymorph S9, a start without moments: last state (some lines and columns)
Crystal: 16 atoms, lattice volume = 240.793 Å³
SCF iter   1: dr2=7.96e1  M=0.000 μB ∫|m|=0.000 μB
SCF iter   2: dr2=8.24e0  M=0.000 μB ∫|m|=0.000 μB
SCF iter  10: F=-61332.069804 eV  dr2=1.31e-3  M=0.000 μB ∫|m|=0.000 μB
SCF iter  18: F=-61332.076289 eV  dr2=9.09e-7  M=0.000 μB ∫|m|=0.000 μB
SCF converged after 18 iterations
Magnetization: 0.0000 μB (92.0000 up, 92.0000 down)
Absolute magnetization: 0.0000 μB (∫|ρ↑−ρ↓|)
E sigma→0 (E₀):  -61332.076172 eV

Our DFT code, spin-polarised r²SCAN+U with U in eV of Ni 10.45, polymorph S99, seeded moments: free atoms (some lines and columns)
Crystal: 32 atoms, lattice volume = 493.849 Å³
Starting moments: Σ|m| = 24 μB on 12 of 32 sites
SCF iter   1: F=-122371.661606 eV  dr2=3.50e2  M=3.120 μB ∫|m|=6.960 μB
SCF iter   2: F=-122576.216907 eV  dr2=1.01e2  M=3.251 μB ∫|m|=9.749 μB
SCF iter  16: F=-122662.904097 eV  dr2=4.43e-5  M=0.250 μB ∫|m|=0.314 μB
SCF iter  31: F=-122662.904271 eV  dr2=1.04e-8  M=0.169 μB ∫|m|=0.202 μB
SCF converged after 31 iterations
Magnetization: 0.1695 μB (184.0847 up, 183.9153 down)
Absolute magnetization: 0.2042 μB (∫|ρ↑−ρ↓|, with the PAW one-centre terms)
E sigma→0 (E₀):  -122662.896409 eV

Our DFT code, spin-polarised r²SCAN+U with U in eV of Ni 10.45, polymorph S99, a start without moments: last state (some lines and columns)
Crystal: 32 atoms, lattice volume = 493.849 Å³
SCF iter   1: dr2=4.95e2  M=0.000 μB ∫|m|=0.001 μB
SCF iter   2: dr2=2.26e2  M=0.000 μB ∫|m|=0.002 μB
SCF iter  22: F=-122662.904198 eV  dr2=2.19e-5  M=0.001 μB ∫|m|=0.006 μB
SCF iter  43: F=-122662.904219 eV  dr2=2.93e-9  M=-0.000 μB ∫|m|=0.001 μB
SCF converged after 43 iterations
Magnetization: -0.0001 μB (184.0000 up, 184.0000 down)
Absolute magnetization: 0.0013 μB (∫|ρ↑−ρ↓|, with the PAW one-centre terms)
E sigma→0 (E₀):  -122662.895760 eV
